# Charges and bonding: Na2Cu4TeCl8, polymorph S4

Calculated with VASP (r²SCAN+rVV10, r²SCAN and HSE06).

The nominal charges in Na2Cu4TeCl8 are Na +1, Cu +2, Te -2 and Cl -1.

Charges and bonding of Na2Cu4TeCl8 in polymorph S4
Structure: S4 (P1), 30 atoms
Method: Bader basins of the density in r²SCAN with rVV10, by critic2

Bader charges (e) and basin volumes (Å³), as each element's mean (± is the change with lighter settings and to HSE06, and at least 0.01)
Na: +0.88 ± 0.01, nominal charge +1, volume 9.5
Cu: +0.60 ± 0.03, nominal charge +2, volume 14.3, sites from +0.55 to +0.65
Te: +0.90 ± 0.09, nominal charge -2, volume 23.3, sites from +0.86 to +0.94
Cl: -0.63 ± 0.01, nominal charge -1, volume 28.9, sites from -0.69 to -0.54
Nominal charges are assumed with the formula, for every polymorph alike, and need not be this structure's oxidation states

Hirshfeld charges (e), as each element's mean
Na +0.15, Cu +0.15, Te +0.26, Cl -0.15

Least density on the line between neighbours (e/Å³), as a mean, with their mean distance and the ELF there
Cu–Te: 0.51 at 2.43 Å, ELF 0.34
Te–Cl: 0.43 at 2.59 Å, ELF 0.55
Cu–Cl: 0.43 at 2.35 Å, ELF 0.19
Cu–Cu: 0.19 at 2.69 Å, ELF 0.16
Na–Cl: 0.07 at 2.86 Å, ELF 0.02
Na–Cu: 0.04 at 3.46 Å, ELF 0.01

Range of the smooth density's electrostatic energy at the nuclei, among each element's sites (eV; not core levels: no exchange, correlation or one-centre terms)
Na 0.08, Cu 0.59, Te 0.18, Cl 0.82

Wall time and hardware
Rough PBE steps, only to start the orbitals (for the charges), in VASP at 600 eV, 30 atoms of S4 (P1), 14 k-points, 148 bands: 169 s on 16 CPU cores (AMD EPYC)
r²SCAN+rVV10, self-consistent (for the charges), in VASP at 600 eV, 30 atoms of S4 (P1), 14 k-points, 148 bands: 417 s on 16 CPU cores (AMD EPYC)
r²SCAN+rVV10, ELF of converged orbitals (for the charges), in VASP at 600 eV, 30 atoms of S4 (P1), 14 k-points, 148 bands: 10 s on 16 CPU cores (AMD EPYC)
Rough PBE steps, only to start the orbitals (for the charges' error bars), in VASP at 500 eV, 30 atoms of S4 (P1), 8 k-points, 150 bands: 56 s on 60 CPU cores (AMD EPYC)
r²SCAN, self-consistent (for the charges' error bars), in VASP at 500 eV, 30 atoms of S4 (P1), 8 k-points, 150 bands: 66 s on 60 CPU cores (AMD EPYC)
HSE06, self-consistent from converged r²SCAN orbitals (for the charges' error bars), in VASP at 500 eV, 30 atoms of S4 (P1), 8 k-points, 135 bands: 618 s on 60 CPU cores (AMD EPYC)
Bader basins in critic2, 30 atoms of S4 (P1), grid 144×150×160: 11.8 s with 16 CPU threads (AMD EPYC)
Hirshfeld charges in critic2, 30 atoms of S4 (P1), grid 144×150×160: 24.2 s with 16 CPU threads (AMD EPYC)
